# Phonons of SnO in DFT: Sn5PbCO4

Calculated with VASP (r²SCAN+rVV10) and phonopy.

## The displacements

| Run | Atom | Displacement (Å) | Energy above the undisplaced cell (meV) | Restoring force over displacement (eV/Å²) | Electronic steps |
| --- | --- | --- | --- | --- | --- |
| 1 | O 1 | −0.0149 0.0050 −0.0124 | 2.92 | 8.084 | 14 |
| 2 | Sn 33 | −0.0149 0.0050 −0.0124 | 3.43 | 10.645 | 13 |
| 3 | O 1 | 0.0149 −0.0050 0.0124 | 2.99 | 8.521 | 17 |
| 4 | Sn 33 | 0.0149 −0.0050 0.0124 | 3.27 | 9.973 | 17 |

## The run that the report quotes

```
DAV:   7    -0.105353646239E+04    0.78705E-03   -0.81106E-04 10632   0.361E-01    0.481E-02
DAV:   8    -0.105353578387E+04    0.67853E-03   -0.24880E-04 10640   0.173E-01    0.187E-02
DAV:   9    -0.105353569808E+04    0.85788E-04   -0.72748E-05 10624   0.101E-01    0.953E-03
DAV:  10    -0.105353565055E+04    0.47525E-04   -0.31537E-06  4656   0.359E-02    0.637E-03
DAV:  11    -0.105353563974E+04    0.10812E-04   -0.27303E-06  4616   0.379E-02    0.294E-03
DAV:  12    -0.105353564234E+04   -0.25990E-05   -0.17105E-06  4336   0.228E-02    0.201E-03
DAV:  13    -0.105353564311E+04   -0.77329E-06   -0.12102E-06  4288   0.257E-02
   1 F= -.10535356E+04 E0= -.10535352E+04  d E =-.821036E-03
```

```
  FREE ENERGIE OF THE ION-ELECTRON SYSTEM (eV)
  ---------------------------------------------------
  free  energy   TOTEN  =     -1053.53564311 eV

  energy  without entropy=    -1053.53482208  energy(sigma->0) =    -1053.53523260
 POSITION                                       TOTAL-FORCE (eV/Angst)
 -----------------------------------------------------------------------------------
     -0.00000      0.00000      0.00000        -0.038936      0.006509     -0.045405
    -11.40770      0.00000      0.00000        -0.009562      0.006242     -0.018414
     -7.60513      0.00000      0.00000         0.003865     -0.000464     -0.002804
     -3.80257      0.00000      0.00000         0.003961     -0.000320      0.002615
     -7.60513     -3.80257      0.00000         0.004698     -0.007166     -0.003638
     -3.80257     -3.80257      0.00000        -0.005242     -0.001261      0.000037
     -7.60513      3.80257      0.00000        -0.000202      0.003537     -0.003683
     -3.80257      3.80257      0.00000        -0.000552     -0.002141     -0.000426
     -3.80257     -3.80257     -4.78077        -0.001950      0.001024      0.001533
     -7.60513      3.80257     -4.78077        -0.000724      0.001260      0.004062
    -11.40770     -3.80257     -4.78077         0.001255     -0.000728      0.001274
     -7.60513     -3.80257     -4.78077         0.000225     -0.001035     -0.000520
     -3.80257      0.00000     -4.78077         0.001919      0.001609      0.003563
     -7.60513     -7.60513     -4.78077        -0.000347      0.005227      0.003682
    -11.40770      0.00000     -4.78077        -0.001457     -0.001642      0.004229
     -7.60513      0.00000     -4.78077        -0.000008     -0.005133      0.002913
     -5.70385     -5.70385      0.00000        -0.019002      0.021083     -0.035189
     -9.50642      1.90128      0.00000         0.001827      0.004780     -0.002856
     -5.70385      1.90128      0.00000         0.001006     -0.001255     -0.000934
     -1.90128      1.90128      0.00000         0.008652     -0.009658     -0.002054
     -5.70385     -1.90128      0.00000         0.000907     -0.001167      0.000792
     -1.90128     -1.90128      0.00000         0.006499      0.009849     -0.000758
     -5.70385      5.70385      0.00000        -0.018756     -0.004839     -0.026193
     -9.50642     -1.90128      0.00000         0.003785     -0.004360     -0.001844
     -1.90128     -1.90128     -4.78077        -0.002834      0.002069      0.002561
    -13.30898     -1.90128     -4.78077         0.002720      0.001630      0.004953
     -9.50642     -1.90128     -4.78077         0.001688     -0.001468      0.000521
     -5.70385     -1.90128     -4.78077        -0.002418     -0.001746      0.002690
     -9.50642     -5.70385     -4.78077         0.002019     -0.000568      0.000190
     -5.70385     -5.70385     -4.78077        -0.004179      0.000248      0.003109
     -9.50642      1.90128     -4.78077        -0.003110      0.000614      0.002984
     -5.70385      1.90128     -4.78077         0.004362      0.000042      0.003923
    -17.12640     -3.79762     -8.42808         0.135033     -0.046493      0.172449
    -13.30898     -3.80257     -8.41563        -0.021692     -0.000489      0.010667
     -9.50642     -3.80257     -8.41563        -0.003609      0.001330      0.010517
     -5.70385     -3.80257     -8.41563        -0.032799     -0.000465      0.023696
     -9.50642     -7.60513     -8.41563         0.001766      0.014152      0.019455
    -13.30898      0.00000     -8.41563         0.000943     -0.005548      0.014709
     -9.50642      0.00000     -8.41563         0.001591      0.003979      0.015012
    -13.30898     -7.60513     -8.41563        -0.003299      0.006548      0.014947
     -9.50642      3.80257     -3.63486         0.001401     -0.001298      0.006280
    -13.30898     -3.80257     -3.63486        -0.001533     -0.000548      0.008248
     -9.50642     -3.80257     -3.63486        -0.001004      0.001354      0.009191
     -5.70385     -3.80257     -3.63486         0.000894      0.000838      0.008391
     -9.50642     -7.60513     -3.63486        -0.000814     -0.001109      0.006875
    -13.30898      0.00000     -3.63486         0.001126     -0.001115      0.006094
     -9.50642      0.00000     -3.63486         0.000466      0.001426      0.009533
     -5.70385      0.00000     -3.63486        -0.001264      0.001179      0.009144
     -3.80257     -1.90128     -5.92669         0.002891     -0.001090     -0.013999
    -15.21027     -1.90128     -5.92669        -0.002273     -0.006358     -0.022174
    -11.40770     -1.90128     -5.92669        -0.001688      0.000789     -0.011365
     -7.60513     -1.90128     -5.92669        -0.000050      0.003000     -0.007530
    -11.40770     -5.70385     -5.92669        -0.002968     -0.000092     -0.010263
     -7.60513     -5.70385     -5.92669         0.000483     -0.001787     -0.007283
    -11.40770      1.90128     -5.92669         0.005236      0.000710     -0.016653
     -7.60513      1.90128     -5.92669        -0.003709      0.005236     -0.023923
     -3.80257     -1.90128     -1.14592        -0.002563     -0.000608     -0.012464
     -7.60513      5.70385     -1.14592        -0.005238     -0.039358     -0.032337
    -11.40770     -1.90128     -1.14592         0.003255      0.013194     -0.000793
     -7.60513     -1.90128     -1.14592        -0.003046      0.004076     -0.010790
     -3.80257      1.90128     -1.14592        -0.004391      0.002499     -0.011817
     -7.60513     -5.70385     -1.14592        -0.022714      0.039799     -0.043037
    -11.40770      1.90128     -1.14592         0.020944     -0.012712     -0.011192
     -7.60513      1.90128     -1.14592        -0.001485     -0.001804     -0.010501
 -----------------------------------------------------------------------------------
    total drift:                                0.001993     -0.002463      0.004648
```

## Frequencies at the wave vectors that the supercell holds, in THz

(−0.250, 0.250, 0.000): 0.68 1.67 3.62 3.99 4.94 6.01 6.49 9.67 10.74 11.71 14.54 15.08

(0.000, 0.000, 0.500): 1.46 1.47 1.66 3.37 3.38 6.17 8.18 8.25 10.54 13.78 13.89 15.96

(0.250, 0.250, 0.250): 1.60 1.74 3.51 4.05 4.88 5.99 6.69 9.72 10.94 11.54 13.66 15.52

(−0.250, 0.250, 0.500): 1.89 2.03 3.44 4.04 4.84 5.93 7.04 9.85 11.21 11.46 13.01 15.59

(0.500, 0.500, 0.000): 2.07 2.18 4.44 4.45 5.95 5.96 5.97 6.02 6.18 6.19 15.99 16.09

(0.000, 0.500, 0.250): 2.54 2.54 2.90 2.90 5.59 5.59 10.38 10.38 12.11 12.11 13.16 13.16

(0.500, 0.500, 0.500): 3.10 3.11 4.55 4.55 6.00 6.02 6.02 6.03 8.64 8.65 15.56 15.65
